# Optical properties: MgAlAt5, polymorph S4

The nominal charges in MgAlAt5 are Mg +2, Al +3 and At -1.

Optical properties of MgAlAt5 in polymorph S4
Structure: S4 (P1), 28 atoms
Method: independent electrons in r²SCAN+rVV10, shifted by 0.33 eV to HSE06's gap
Left out: excitons, local fields (not in the ±; a field response has them), transitions that need a phonon, spin–orbit coupling in the spectrum, bands over 23 eV up
Not converged: absorption just above the edge, and so its onset and a film's efficiency


VASP, diagonal of the static dielectric tensor before the shift (principal values and birefringence use the whole tensor)
     E(ev)        X           Y           Z
    0.000000    5.053538    5.022031    5.099847

VASP, HSE06's levels at the band edges (eV)
 k-point     1 :       0.0000    0.0000    0.0000
  band No.  band energies     occupation
    179       0.7430      2.00000
    180       0.8298      2.00000
    181       2.9780      0.00000
    182       3.5584      0.00000

Direct transitions in r²SCAN+rVV10, with oscillator strengths f along x, y, z
lowest: 1.818 eV at Γ, (At p 99%) → (At p 36%, At s 31% and Al s 23%), f = 0.3780, 0.0004, 0.0000

First and highest prominent peaks of the mean ε₂ below 12 eV
5.66 eV: 8.14, At p → At p 36% and At p → At d 16%
7.70 eV: 8.15, At p → At d 32% and At p → At p 30%

Colour of daylight after 10 µm (CIELAB)
after the shift: L* 93, a* -4, b* 126
with no shift: L* 49, a* 79, b* 65

Values (± is the change between k-meshes, and at least the last digit)
Gap in r²SCAN+rVV10 (eV): 1.82
Gap in HSE06 (eV): 2.15 ± 0.01
Least direct gap after the shift (eV): 2.15 ± 0.01
Gap in HSE06 with r²SCAN's spin–orbit change (eV): 1.41 ± 0.01
Mean electronic permittivity after the shift: 4.85 ± 0.01
Most that the missing bands could add to it, by the sum rule: 0.21
Mean permittivity with no shift: 5.06
Mean index at 1064 nm: 2.236 ± 0.002
Birefringence at 1064 nm without local fields: 0.017 ± 0.019
Energy at which absorption first reaches 1 per µm (eV): 3.02 ± 0.37
Absorption 0.5 eV above the least direct gap (1/µm): 0.7 ± 0.3
Exciton's binding in the hydrogen model (meV): 103
Exciton's radius in the hydrogen model (Å): 14.4
Ideal solar efficiency of a 500 nm film (%): 6.4 ± 0.7
Solar limit of a perfect absorber with the same gap (%): 19.7 ± 0.1


mean index at 1064 nm: 2.249, not 2.236 (0.6% more)
local fields are still left out, and the other values, tables and pictures keep the first bands
wall time: 1405 s on 16 CPU cores (AMD EPYC)

Wall time and hardware
Rough PBE steps, only to start the orbitals (for the spectrum), in VASP at 600 eV, 28 atoms of S4 (P1), 4 k-points, 208 bands: 233 s on 16 CPU cores (AMD EPYC)
r²SCAN+rVV10, self-consistent (for the spectrum), in VASP at 600 eV, 28 atoms of S4 (P1), 4 k-points, 208 bands: 357 s on 16 CPU cores (AMD EPYC)
r²SCAN+rVV10, dielectric function at the held density (for the spectrum), in VASP at 600 eV, 28 atoms of S4 (P1), 5 k-points, 512 bands: 1078 s on 16 CPU cores (AMD EPYC)
r²SCAN+rVV10, dielectric function at the held density (for the spectrum), in VASP at 600 eV, 28 atoms of S4 (P1), 16 k-points, 512 bands: 3234 s on 16 CPU cores (AMD EPYC)
r²SCAN+rVV10, dipoles at single k-points at the held density (for the spectrum), in VASP at 600 eV, 28 atoms of S4 (P1), 2 k-points, 224 bands: 431 s on 16 CPU cores (AMD EPYC)
Rough PBE steps, only to start the orbitals (for HSE06's gap), in VASP at 500 eV, 28 atoms of S4 (P1), 4 k-points, 208 bands: 101 s on 16 CPU cores (AMD EPYC)
r²SCAN, self-consistent (for HSE06's gap), in VASP at 500 eV, 28 atoms of S4 (P1), 4 k-points, 208 bands: 147 s on 16 CPU cores (AMD EPYC)
r²SCAN, continued with the band edges' points (for HSE06's gap), in VASP at 500 eV, 28 atoms of S4 (P1), 4 k-points, 206 bands: 119 s on 16 CPU cores (AMD EPYC)
HSE06, self-consistent from converged r²SCAN orbitals (for HSE06's gap), in VASP at 500 eV, 28 atoms of S4 (P1), 4 k-points, 200 bands: 1360 s on 16 CPU cores (AMD EPYC)
Rough PBE steps, only to start the orbitals (for the error bar of HSE06's gap), in VASP at 500 eV, 28 atoms of S4 (P1), 4 k-points, 206 bands: 89 s on 16 CPU cores (AMD EPYC)
r²SCAN, self-consistent (for the error bar of HSE06's gap), in VASP at 500 eV, 28 atoms of S4 (P1), 4 k-points, 206 bands: 131 s on 16 CPU cores (AMD EPYC)
r²SCAN, continued with the band edges' points (for the error bar of HSE06's gap), in VASP at 500 eV, 28 atoms of S4 (P1), 4 k-points, 206 bands: 127 s on 16 CPU cores (AMD EPYC)
HSE06, self-consistent from converged r²SCAN orbitals (for the error bar of HSE06's gap), in VASP at 500 eV, 28 atoms of S4 (P1), 4 k-points, 200 bands: 895 s on 16 CPU cores (AMD EPYC)
Rough PBE steps, only to start the orbitals (for the spin–orbit change), in VASP at 500 eV, 28 atoms of S4 (P1), 4 k-points, 206 bands: 155 s on 16 CPU cores (Intel(R) Xeon(R) Processor)
r²SCAN, self-consistent (for the spin–orbit change), in VASP at 500 eV, 28 atoms of S4 (P1), 4 k-points, 206 bands: 206 s on 16 CPU cores (Intel(R) Xeon(R) Processor)
r²SCAN, continued with the band edges' points (for the spin–orbit change), in VASP at 500 eV, 28 atoms of S4 (P1), 4 k-points, 206 bands: 187 s on 16 CPU cores (Intel(R) Xeon(R) Processor)
Rough PBE steps, only to start the orbitals of spinors (for the spin–orbit change), in VASP at 500 eV, 28 atoms of S4 (P1), 4 k-points, 412 bands: 1710 s on 16 CPU cores (Intel(R) Xeon(R) Processor)
r²SCAN with spin–orbit coupling, self-consistent (for the spin–orbit change), in VASP at 500 eV, 28 atoms of S4 (P1), 4 k-points, 412 bands: 1434 s on 16 CPU cores (Intel(R) Xeon(R) Processor)
r²SCAN with spin–orbit coupling, continued with the band edges' points (for the spin–orbit change), in VASP at 500 eV, 28 atoms of S4 (P1), 4 k-points, 412 bands: 1309 s on 16 CPU cores (Intel(R) Xeon(R) Processor)

Further known sources of error: the limited number of empty bands.
